# A search for the first reaction for F3-15: ZnFeNiI6

Its self-consistent runs, the preliminary ones and those for corrections included. Energies and band edges depend on the cutoff and k-points, and different programs and functionals share no zero
| Program | Functional | Cutoff (eV) | Cell | Å³/atom | k-points | Energy (eV) | Pressure (GPa) | Largest force (eV/Å) |
| --- | --- | --- | --- | --- | --- | --- | --- | --- |
| VASP | r2scan+rvv10 (spin) | 500 | Fe2I4 | 43.465 | 6 | −129.61739 |  | 0.1242 |
| VASP | r2scan+rvv10 (spin) | 600 | Fe2I4 | 36.741 | 6 | −129.87530 | −0.025 | 0.0017 |
| VASP | r2scan+rvv10 (spin) | 600 | Fe2I4 | 36.615 | 6 | −129.87542 | 0.017 | 0.0024 |
| VASP | r2scan+rvv10 | 500 | Fe2I4 | 36.615 | 8 | −125.09241 |  | 1.5172 |
| VASP | r2scan+rvv10 (spin) | 500 | Fe2I4 | 36.615 | 8 | −129.78025 |  | 0.0238 |
| VASP | r2scan+rvv10 (spin) | 500 | Fe2I4 | 36.615 | 8 | −129.34293 |  | 0.2015 |
| VASP | r2scan+rvv10 (spin) | 500 | Fe4I8 | 36.615 | 8 | −259.59832 |  | 0.0259 |
| VASP | r2scan+rvv10 (spin) | 500 | Fe2I4 | 36.615 | 12 | −129.78137 |  | 0.0242 |
| VASP | r2scan+rvv10 (spin) | 500 | Fe4I8 | 36.615 | 10 | −258.79277 |  | 0.6674 |
| VASP | r2scan+rvv10 (spin) | 500 | Fe2I4 | 36.615 | 11 | −129.77487 |  | 0.0197 |
| VASP | r2scan+rvv10 (spin) | 500 | Fe4I8 | 36.615 | 6 | −259.57668 |  | 0.0182 |
| VASP | r2scan+rvv10 (spin) | 500 | Fe2I4 | 36.615 | 8 | −129.77435 |  | 0.0204 |
| VASP | r2scan+rvv10 (spin) | 600 | Fe4I8 | 36.615 | 21 | −259.84224 | −0.107 | 0.0173 |
| VASP | r2scan+rvv10 (spin) | 500 | Fe2I4 | 43.465 | 15 | −129.62694 |  | 0.1186 |
| VASP | r2scan+rvv10 (spin) | 500 | Fe2I4 | 43.465 | 15 | −129.21997 |  | 0.0647 |
| VASP | r2scan+rvv10 (spin) | 500 | Fe4I8 | 43.465 | 18 | −258.47339 |  | 0.6695 |
| VASP | r2scan+rvv10 (spin) | 500 | Fe2I4 | 43.465 | 17 | −129.62748 |  | 0.1183 |
| VASP | r2scan+rvv10 (spin) | 500 | Ni1I2 | 31.645 | 10 | −62.00723 |  | 0.0360 |
| VASP | r2scan+rvv10 (spin) | 600 | Ni1I2 | 30.283 | 8 | −62.02016 | −0.007 | 0.0027 |
| VASP | r2scan+rvv10 (spin) | 600 | Ni1I2 | 29.534 | 10 | −62.05691 | 0.017 | 0.0041 |
| VASP | r2scan+rvv10 (spin) | 600 | Ni1I2 | 29.534 | 35 | −62.05721 | 0.094 | 0.0042 |
| VASP | r2scan+rvv10 | 500 | Ni1I2 | 29.534 | 16 | −61.14193 |  | 0.2919 |
| VASP | r2scan+rvv10 (spin) | 500 | Ni1I2 | 29.534 | 16 | −62.02269 |  | 0.0076 |
| VASP | r2scan+rvv10 (spin) | 500 | Ni2I4 | 29.534 | 20 | −123.99535 |  | 0.0315 |
| VASP | r2scan+rvv10 (spin) | 500 | Ni2I4 | 29.534 | 10 | −124.07181 |  | 0.0056 |
| VASP | r2scan+rvv10 (spin) | 500 | Ni1I2 | 29.534 | 20 | −62.02519 |  | 0.0069 |
| VASP | r2scan+rvv10 (spin) | 500 | Ni2I4 | 29.534 | 21 | −124.01363 |  | 0.0403 |
| VASP | r2scan+rvv10 (spin) | 600 | Ni2I4 | 29.534 | 20 | −124.13534 | 0.014 | 0.0090 |
| VASP | r2scan+rvv10 (spin) | 500 | Zn16I32 | 40.875 | 3 | −946.56998 |  | 0.0246 |
| VASP | r2scan+rvv10 | 600 | Zn16I32 | 37.110 | 3 | −947.02758 | 0.010 | 0.0021 |
| VASP | r2scan+rvv10 | 600 | Zn16I32 | 37.110 | 5 | −947.13273 | −0.061 | 0.0105 |
| VASP | r2scan+rvv10 (spin) | 500 | Si8C8 | 10.349 | 7 | −153.65641 |  | 0.0228 |
| VASP | r2scan+rvv10 | 600 | Si8C8 | 10.296 | 5 | −153.57508 | 0.012 | 0.0018 |
| VASP | r2scan+rvv10 | 600 | Si8C8 | 10.296 | 28 | −153.70721 | −0.020 | 0.0181 |
| VASP | r2scan+rvv10 (spin) | 500 | Si1C1 | 10.343 | 16 | −19.20202 |  | 0.0000 |
| VASP | r2scan+rvv10 | 600 | Si1C1 | 10.300 | 10 | −19.17988 | 0.014 | 0.0000 |
| VASP | r2scan+rvv10 | 600 | Si1C1 | 10.300 | 47 | −19.21317 | −0.073 | 0.0000 |
| VASP | r2scan+rvv10 (spin) | 500 | Si16C16 | 10.354 | 7 | −307.31152 |  | 0.0319 |
| VASP | r2scan+rvv10 | 600 | Si16C16 | 10.295 | 5 | −307.14578 | 0.015 | 0.0020 |
| VASP | r2scan+rvv10 | 600 | Si16C16 | 10.295 | 14 | −307.41303 | −0.006 | 0.0165 |
| VASP | r2scan+rvv10 (spin) | 500 | Si8I32 | 47.096 | 2 | −864.15238 |  | 0.2012 |
| VASP | r2scan+rvv10 | 600 | Si8I32 | 42.005 | 2 | −864.65748 | −0.005 | 0.0009 |
| VASP | r2scan+rvv10 | 600 | Si8I32 | 42.005 | 4 | −864.66430 | −0.022 | 0.0018 |
| VASP | r2scan+rvv10 (spin) | 500 | Si4Ni8 | 10.653 | 12 | −140.03429 |  | 0.0586 |
| VASP | r2scan+rvv10 | 600 | Si4Ni8 | 10.550 | 20 | −140.28845 | 0.010 | 0.0173 |
| VASP | r2scan+rvv10 (spin) | 500 | Si4Ni8 | 10.550 | 45 | −140.06156 |  | 0.0241 |
| VASP | r2scan+rvv10 | 500 | Si4Ni8 | 10.550 | 45 | −140.06154 |  | 0.0239 |
| VASP | r2scan+rvv10 | 600 | Si4Ni8 | 10.550 | 75 | −140.28945 | −0.019 | 0.0150 |
| VASP | r2scan+rvv10 (spin) | 500 | Ni1I2 | 30.464 | 12 | −62.01388 |  | 0.0342 |
| VASP | r2scan+rvv10 (spin) | 600 | Ni1I2 | 29.990 | 7 | −62.04809 | 0.001 | 0.0044 |
| VASP | r2scan+rvv10 | 500 | Ni1I2 | 29.990 | 12 | −61.15229 |  | 0.3472 |
| VASP | r2scan+rvv10 (spin) | 500 | Ni1I2 | 29.990 | 12 | −62.01650 |  | 0.0013 |
| VASP | r2scan+rvv10 (spin) | 500 | Ni2I4 | 29.990 | 13 | −123.99461 |  | 0.0367 |
| VASP | r2scan+rvv10 (spin) | 500 | Ni1I2 | 29.990 | 14 | −62.02180 |  | 0.0001 |
| VASP | r2scan+rvv10 (spin) | 500 | Ni2I4 | 29.990 | 7 | −124.05847 |  | 0.0094 |
| VASP | r2scan+rvv10 (spin) | 500 | Ni2I4 | 29.990 | 16 | −123.99955 |  | 0.0408 |
| VASP | r2scan+rvv10 (spin) | 600 | Ni2I4 | 29.990 | 19 | −124.12655 | −0.175 | 0.0134 |
